# A search for the first reaction for S1: LiSn2Pd2Cl9

Its self-consistent runs, the preliminary ones and those for corrections included. Energies and band edges depend on the cutoff and k-points, and different programs and functionals share no zero
| Program | Functional | Cutoff (eV) | Cell | Å³/atom | k-points | Energy (eV) | Pressure (GPa) | Largest force (eV/Å) |
| --- | --- | --- | --- | --- | --- | --- | --- | --- |
| VASP | r2scan+rvv10 (spin) | 500 | Pd2Cl4 | 23.257 | 14 | −69.23004 |  | 0.0046 |
| VASP | r2scan+rvv10 | 600 | Pd2Cl4 | 21.706 | 14 | −69.29580 | −0.017 | 0.0032 |
| VASP | r2scan+rvv10 | 600 | Pd2Cl4 | 21.706 | 64 | −69.29589 | 0.092 | 0.0048 |
| VASP | r2scan+rvv10 | 600 | Pd2Cl4 | 21.706 | 52 | −69.29586 | 0.091 | 0.0048 |
| VASP | r2scan+rvv10 (spin) | 500 | Sn4Cl16 | 35.209 | 6 | −212.02109 |  | 0.0291 |
| VASP | r2scan+rvv10 | 600 | Sn4Cl16 | 30.026 | 4 | −212.37461 | −0.039 | 0.0073 |
| VASP | r2scan+rvv10 | 600 | Sn4Cl16 | 29.821 | 5 | −212.38299 | −0.001 | 0.0052 |
| VASP | r2scan+rvv10 | 600 | Sn4Cl16 | 29.821 | 14 | −212.38515 | 0.055 | 0.0047 |
| VASP | r2scan+rvv10 (spin) | 500 | Sn1Pd3 | 16.046 | 10 | −89.52990 |  | 0.0000 |
| VASP | r2scan+rvv10 | 600 | Sn1Pd3 | 15.871 | 10 | −89.56018 | 0.039 | 0.0000 |
| VASP | r2scan+rvv10 (spin) | 500 | Sn1Pd3 | 15.871 | 28 | −89.56654 |  | 0.0000 |
| VASP | r2scan+rvv10 | 500 | Sn1Pd3 | 15.871 | 28 | −89.56654 |  | 0.0000 |
| VASP | r2scan+rvv10 | 600 | Sn1Pd3 | 15.871 | 84 | −89.60040 | −0.164 | 0.0000 |
| VASP | r2scan+rvv10 (spin) | 500 | Sn1Li2Cl6 | 22.368 | 7 | −81.56321 |  | 0.0096 |
| VASP | r2scan+rvv10 | 600 | Sn1Li2Cl6 | 22.362 | 7 | −81.58458 | 0.012 | 0.0019 |
| VASP | r2scan+rvv10 | 600 | Sn1Li2Cl6 | 22.362 | 19 | −81.58543 | 0.081 | 0.0025 |
| VASP | r2scan+rvv10 (spin) | 500 | Ag4Cl12Sn2 | 26.693 | 8 | −209.73834 |  | 0.0753 |
| VASP | r2scan+rvv10 | 600 | Ag4Cl12Sn2 | 24.909 | 5 | −209.98842 | 0.004 | 0.0166 |
| VASP | r2scan+rvv10 | 600 | Ag4Cl12Sn2 | 24.909 | 16 | −209.99002 | 0.091 | 0.0180 |
| VASP | r2scan+rvv10 (spin) | 500 | Sn2Cl8 | 33.323 | 9 | −106.08912 |  | 0.0264 |
| VASP | r2scan+rvv10 | 600 | Sn2Cl8 | 29.498 | 6 | −106.20543 | −0.016 | 0.0088 |
| VASP | r2scan+rvv10 | 600 | Sn2Cl8 | 29.498 | 25 | −106.20686 | 0.046 | 0.0100 |
| VASP | r2scan+rvv10 (spin) | 500 | Li2Ag2Sn2Cl12 | 23.547 | 6 | −186.41592 |  | 0.0485 |
| VASP | r2scan+rvv10 | 600 | Li2Ag2Sn2Cl12 | 22.891 | 4 | −186.51829 | 0.025 | 0.0069 |
| VASP | r2scan+rvv10 | 600 | Li2Ag2Sn2Cl12 | 22.891 | 12 | −186.52106 | 0.118 | 0.0075 |
| VASP | r2scan+rvv10 (spin) | 500 | Ag1Cl1 | 21.444 | 10 | −25.80402 |  | 0.0000 |
| VASP | r2scan+rvv10 | 600 | Ag1Cl1 | 20.829 | 8 | −25.82017 | 0.029 | 0.0000 |
| VASP | r2scan+rvv10 | 600 | Ag1Cl1 | 20.829 | 29 | −25.83056 | 0.046 | 0.0000 |
